# A search for the first reaction for S2: GdMnSbO5

Its self-consistent runs, the preliminary ones and those for corrections included. Energies and band edges depend on the cutoff and k-points, and different programs and functionals share no zero
| Program | Functional | Cutoff (eV) | Cell | Å³/atom | k-points | Energy (eV) | Pressure (GPa) | Largest force (eV/Å) |
| --- | --- | --- | --- | --- | --- | --- | --- | --- |
| VASP | r2scan+rvv10 (spin) | 500 | Mn6O8 | 11.164 | 8 | −171.78652 |  | 0.0314 |
| VASP | r2scan+rvv10 (spin) | 600 | Mn6O8 | 11.203 | 8 | −171.84262 | −0.046 | 0.0088 |
| VASP | r2scan+rvv10 (spin) | 600 | Mn6O8 | 11.203 | 21 | −171.84262 | −0.049 | 0.0092 |
| VASP | r2scan+rvv10 (spin) | 500 | Mn6O8 | 11.203 | 12 | −172.09122 |  | 0.2442 |
| VASP | r2scan+rvv10 (spin) | 500 | Mn6O8 | 11.203 | 12 | −171.78896 |  | 0.0216 |
| VASP | r2scan+rvv10 (spin) | 500 | Mn6O8 | 11.203 | 12 | −172.17910 |  | 0.1269 |
| VASP | r2scan+rvv10 (spin) | 500 | Mn6O8 | 11.203 | 18 | −172.27445 |  | 0.2002 |
| VASP | r2scan+rvv10 (spin) | 600 | Mn6O8 | 11.007 | 8 | −172.36959 | 0.028 | 0.0120 |
| VASP | r2scan+rvv10 (spin) | 500 | Gd6Sb2O14 | 13.703 | 7 | −443.83616 |  | 0.0574 |
| VASP | r2scan+rvv10 (spin) | 600 | Gd6Sb2O14 | 13.602 | 7 | −443.89027 | 0.010 | 0.0071 |
| VASP | r2scan+rvv10 (spin) | 500 | Gd6Sb2O14 | 13.602 | 7 | −443.86257 |  | 0.0089 |
| VASP | r2scan+rvv10 (spin) | 500 | Gd6Sb2O14 | 13.602 | 7 | −443.84644 |  | 0.0064 |
| VASP | r2scan+rvv10 (spin) | 500 | Gd6Sb2O14 | 13.602 | 7 | −443.86605 |  | 0.0103 |
| VASP | r2scan+rvv10 (spin) | 600 | Gd6Sb2O14 | 13.602 | 18 | −443.91051 | −0.007 | 0.0075 |
| VASP | r2scan+rvv10 (spin) | 500 | Gd6Sb10O24 | 16.055 | 3 | −729.74136 |  | 0.0823 |
| VASP | r2scan+rvv10 (spin) | 600 | Gd6Sb10O24 | 15.857 | 3 | −729.84456 | 0.069 | 0.0222 |
| VASP | r2scan+rvv10 (spin) | 500 | Gd6Sb10O24 | 15.857 | 4 | −729.77800 |  | 0.0308 |
| VASP | r2scan+rvv10 (spin) | 500 | Gd6Sb10O24 | 15.857 | 3 | −729.77526 |  | 0.0305 |
| VASP | r2scan+rvv10 (spin) | 500 | Gd6Sb10O24 | 15.857 | 4 | −729.78020 |  | 0.0311 |
| VASP | r2scan+rvv10 (spin) | 600 | Gd6Sb10O24 | 15.857 | 9 | −729.85785 | 0.023 | 0.0263 |
| VASP | r2scan+rvv10 (spin) | 500 | Gd3Mn2Sb3O14 | 12.583 | 6 | −365.52000 |  | 0.0817 |
| VASP | r2scan+rvv10 (spin) | 600 | Gd3Mn2Sb3O14 | 12.529 | 6 | −365.56500 | −0.035 | 0.0080 |
| VASP | r2scan+rvv10 (spin) | 600 | Gd3Mn2Sb3O14 | 12.529 | 18 | −365.56641 | −0.039 | 0.0075 |
| VASP | r2scan+rvv10 (spin) | 500 | Gd3Mn2Sb3O14 | 12.529 | 10 | −365.52841 |  | 0.0132 |
| VASP | r2scan+rvv10 (spin) | 500 | Gd3Mn2Sb3O14 | 12.529 | 10 | −365.52852 |  | 0.0097 |
| VASP | r2scan+rvv10 (spin) | 500 | Gd3Mn2Sb3O14 | 12.529 | 10 | −365.54471 |  | 0.0229 |
| VASP | r2scan+rvv10 (spin) | 500 | Gd3Mn2Sb3O14 | 12.529 | 10 | −365.55583 |  | 0.0153 |
| VASP | r2scan+rvv10 (spin) | 600 | Gd3Mn2Sb3O14 | 12.529 | 14 | −365.59363 | −0.111 | 0.0116 |
| VASP | r2scan+rvv10 (spin) | 500 | Mn16O24 | 10.415 | 4 | −453.12808 |  | 4.1524 |
| VASP | r2scan+rvv10 (spin) | 600 | Mn16O24 | 10.373 | 4 | −480.54117 | −0.029 | 0.0261 |
| VASP | r2scan+rvv10 (spin) | 500 | Mn16O24 | 10.373 | 7 | −478.94469 |  | 0.3851 |
| VASP | r2scan+rvv10 (spin) | 500 | Mn16O24 | 10.373 | 7 | −480.37016 |  | 0.0351 |
| VASP | r2scan+rvv10 (spin) | 500 | Mn16O24 | 10.373 | 14 | −479.34915 |  | 0.3776 |
| VASP | r2scan+rvv10 (spin) | 600 | Mn16O24 | 10.336 | 10 | −479.89196 | −0.025 | 0.0392 |
| VASP | r2scan+rvv10 (spin) | 600 | Mn16O24 | 10.373 | 11 | −480.52871 | −0.056 | 0.0249 |
| VASP | r2scan+rvv10 (spin) | 600 | Mn16O24 | 10.336 | 21 | −479.89190 | −0.041 | 0.0400 |
| VASP | r2scan+rvv10 (spin) | 500 | Gd1Mn1Sb1O6 | 12.357 | 13 | −138.33987 |  | 0.0569 |
| VASP | r2scan+rvv10 (spin) | 600 | Gd1Mn1Sb1O6 | 12.288 | 10 | −138.36596 | −0.006 | 0.0041 |
| VASP | r2scan+rvv10 (spin) | 500 | Gd1Mn1Sb1O6 | 12.288 | 13 | −138.34454 |  | 0.0227 |
| VASP | r2scan+rvv10 (spin) | 500 | Gd1Mn1Sb1O6 | 12.288 | 13 | −138.34390 |  | 0.0164 |
| VASP | r2scan+rvv10 (spin) | 500 | Gd2Mn2Sb2O12 | 12.288 | 20 | −276.69051 |  | 0.0248 |
| VASP | r2scan+rvv10 (spin) | 600 | Gd1Mn1Sb1O6 | 12.288 | 34 | −138.36776 | −0.042 | 0.0113 |
| VASP | r2scan+rvv10 (spin) | 500 | Gd1Mn7O12 | 10.202 | 4 | −269.09466 |  | 0.1005 |
| VASP | r2scan+rvv10 (spin) | 600 | Gd1Mn7O12 | 10.125 | 7 | −269.14085 | 0.011 | 0.0222 |
| VASP | r2scan+rvv10 (spin) | 500 | Gd1Mn7O12 | 10.125 | 8 | −268.71268 |  | 0.3137 |
| VASP | r2scan+rvv10 (spin) | 500 | Gd1Mn7O12 | 10.125 | 8 | −269.10623 |  | 0.0432 |
| VASP | r2scan+rvv10 (spin) | 500 | Gd1Mn7O12 | 10.125 | 8 | −269.11857 |  | 0.0459 |
| VASP | r2scan+rvv10 (spin) | 500 | Gd1Mn7O12 | 10.125 | 8 | −268.77642 |  | 0.3223 |
| VASP | r2scan+rvv10 (spin) | 500 | Gd2Mn14O24 | 10.125 | 6 | −535.85948 |  | 0.1511 |
| VASP | r2scan+rvv10 (spin) | 500 | Gd2Mn14O24 | 10.125 | 14 | −537.47337 |  | 0.3221 |
| VASP | r2scan+rvv10 (spin) | 600 | Gd1Mn7O12 | 10.125 | 18 | −269.19184 | −0.165 | 0.0490 |
| VASP | r2scan+rvv10 (spin) | 500 | Mn1Sb1O4 | 11.385 | 20 | −75.43772 |  | 0.0079 |
| VASP | r2scan+rvv10 (spin) | 600 | Mn1Sb1O4 | 11.268 | 20 | −75.45444 | 0.086 | 0.0106 |
| VASP | r2scan+rvv10 (spin) | 600 | Mn1Sb1O4 | 11.268 | 76 | −75.45512 | 0.067 | 0.0096 |
| VASP | r2scan+rvv10 (spin) | 500 | Mn2Sb2O8 | 11.268 | 20 | −150.98537 |  | 0.0918 |
| VASP | r2scan+rvv10 (spin) | 500 | Mn1Sb1O4 | 11.268 | 33 | −75.44542 |  | 0.0271 |
| VASP | r2scan+rvv10 (spin) | 500 | Mn2Sb2O8 | 11.268 | 18 | −151.00181 |  | 0.0702 |
| VASP | r2scan+rvv10 (spin) | 500 | Mn2Sb2O8 | 11.268 | 24 | −151.01637 |  | 0.0948 |
| VASP | r2scan+rvv10 (spin) | 500 | Mn2Sb2O8 | 11.268 | 23 | −150.90159 |  | 0.0268 |
| VASP | r2scan+rvv10 (spin) | 600 | Mn2Sb2O8 | 11.268 | 48 | −151.03919 | −0.410 | 0.1095 |
| VASP | r2scan+rvv10 (spin) | 500 | Sb4O8 | 12.907 | 13 | −166.10136 |  | 0.0462 |
| VASP | r2scan+rvv10 | 600 | Sb4O8 | 12.714 | 12 | −166.12667 | −0.067 | 0.0103 |
| VASP | r2scan+rvv10 | 600 | Sb4O8 | 12.714 | 42 | −166.12368 | −0.084 | 0.0111 |
